# Local structure and the atoms' vibrations: Cs8Sr2Mn2HgPb3Br24, polymorph S446

The nominal charges in Cs8Sr2Mn2HgPb3Br24 are Cs +1, Sr +2, Mn +2, Hg +2, Pb +2 and Br -1.

Local structure and the atoms' vibrations of polymorph S446: near contacts, from the learned potential's harmonic phonons
| Pair | Contacts in the primitive cell | Mean length (Å) | Static variance (Å²) | Thermal σ² at 20 K (Å²) | At 300 K | Range of lengths (Å) | Range of σ² at 300 K |
| --- | --- | --- | --- | --- | --- | --- | --- |
| Mn–Br from 2.60 Å | 11 | 2.682 | 0.0012 | 0.0038 | 0.0146 | 2.595 to 2.722 | 0.0120 to 0.0175 |
| Mn–Br from 3.29 Å | 1 | 3.286 | 0.0000 | 0.0241 | 0.3067 | 3.286 to 3.286 | 0.3067 to 0.3067 |
| Sr–Br | 12 | 2.981 | 0.0026 | 0.0028 | 0.0100 | 2.926 to 3.093 | 0.0072 to 0.0160 |
| Cs–Br | 83 | 3.894 | 0.1006 | 0.0096 | 0.0971 | 3.511 to 4.731 | 0.0249 to 0.4224 |
| Hg–Br from 2.58 Å | 2 | 2.586 | 0.0000 | 0.0029 | 0.0203 | 2.581 to 2.591 | 0.0183 to 0.0224 |
| Hg–Br from 2.84 Å | 4 | 2.946 | 0.0110 | 0.0055 | 0.0499 | 2.840 to 3.106 | 0.0325 to 0.0712 |
| Pb–Br | 18 | 2.972 | 0.0067 | 0.0030 | 0.0156 | 2.860 to 3.170 | 0.0091 to 0.0442 |

The atoms' vibrations in S446, where β is the reduced partition function ratio for a nominal isotope one unit heavier than the element's mean mass
| Element | Kinetic energy at 300 K (meV) | Mean force constant (N/m) | 1000 ln β per mass unit at 300 K | At 600 K |
| --- | --- | --- | --- | --- |
| Mn | 40.30 | 67 | 1.05 | 0.27 |
| Br | 39.41 | 40 | 0.30 | 0.08 |
| Sr | 40.09 | 92 | 0.57 | 0.14 |
| Cs | 38.98 | 22 | 0.06 | 0.01 |
| Hg | 39.29 | 81 | 0.10 | 0.02 |
| Pb | 39.22 | 72 | 0.08 | 0.02 |

Limits and warnings
The motion is harmonic, so the peaks are symmetric. These values have no error bar of their own.
For these phonons DFT's structure of S446 was relaxed afresh in the learned potential, which changed it by −1.0% in volume and up to 0.31 Å in an atom's place. The phonons are those of the result, which can differ from the search's structure too.
With the force constants interpolated between the supercell's own wave vectors, S446 has imaginary modes down to 0.21i THz, which are left out of any sum that meets them. At q = (7/17, −7/17, 4/17) in the conventional cell's reciprocal axes, interpolation gives 0.21i THz, and a supercell that holds that wave vector gives 0.21i THz. So the potential has a weak instability there, and values that hang on the lowest modes are unsure.
The potential has no spins, so magnetic order, its heat capacity and its coupling to the lattice are left out.
In S446 50% of the rms force at 300 K isn't harmonic, so its values at that temperature and above are rough.
For Cs in S446 42% of the rms force isn't harmonic at 100 K, so that element's motion is rough from there.
No separate long-range electric term is added to the phonons, so the splitting of longitudinal from transverse optical modes is missing at Γ and rough near it.
The Cs–Br shell has no clear end, as the next distance after 4.731 Å is 4.847 Å.
Neutrons are strongly absorbed by natural Hg, and that absorption is left out.

Wall time and hardware
The phonons, the pair distributions and the neutron spectra together, in the learned potential, for S446 (40 atoms in the cell): 33 s on one H100 and 20 CPU cores, both shared with up to five other calculations.
